# A swap for F1-1: K2Rb2AgHgAs6S18

Its self-consistent runs, the preliminary ones and those for corrections included. Energies and band edges depend on the cutoff and k-points, and different programs and functionals share no zero. A gap that is reported also takes in k-points off these meshes
| Program | Functional | Cutoff (eV) | Cell | Å³/atom | k-points | Energy (eV) | Band edges on its mesh (eV) | Pressure (GPa) | Largest force (eV/Å) |
| --- | --- | --- | --- | --- | --- | --- | --- | --- | --- |
| Our DFT code | r2scan+rvv10 | 500 | Rb4K4Ag2Hg2As12S36 | 26.704 | 6 | −153101.43424 | 4.6014 6.3983 | −0.008 | 0.0639 |
| Our DFT code | r2scan+rvv10 | 500 | Rb4K4Ag2Hg2As12S36 | 26.702 | 6 | −153101.44653 | 4.6052 6.3643 | −0.000 | 0.0114 |
| Our DFT code | r2scan+rvv10 | 500 | Rb4K4Ag2Hg2As12S36 | 26.702 | 19 | −153101.44686 | 4.6073 6.3643 | −0.001 | 0.0117 |
| Our DFT code | r2scan+rvv10 | 500 | Rb8K8Ag4Hg4As24S72 | 26.702 | 2 | −306202.91721 | 4.5882 6.3543 | −0.013 | 0.0137 |
| Our DFT code | r2scan+rvv10 (spin) | 500 | Rb8K8Ag4Hg4As24S72 | 26.702 | 2 | −306202.91721 | 4.5882 6.3543 | −0.013 | 0.0137 |
| Our DFT code | r2scan+rvv10 | 500 | Rb8K8Ag4Hg4As24S72 | 26.702 | 2 | −306202.91575 | 4.5969 6.3531 | −0.013 | 0.0099 |
| Our DFT code | r2scan+rvv10 (spin) | 500 | Rb8K8Ag4Hg4As24S72 | 26.702 | 2 | −306202.91575 | 4.5969 6.3531 | −0.013 | 0.0099 |
| Our DFT code | r2scan+rvv10 | 500 | K8Rb8Ag4Hg4As24S72 | 26.702 | 2 | −306202.88597 | 4.5934 6.3573 | −0.012 | 0.0052 |
| Our DFT code | r2scan+rvv10 (spin) | 500 | K8Rb8Ag4Hg4As24S72 | 26.702 | 2 | −306202.88597 | 4.5934 6.3573 | −0.012 | 0.0052 |
| Our DFT code | r2scan+rvv10 | 500 | Rb4K4Ag2Hg2As12S36 | 26.702 | 10 | −153101.44688 | 4.5979 6.3643 | −0.001 | 0.0116 |
| Our DFT code | r2scan+rvv10 | 500 | Rb4K4Ag2Hg2As12S36 | 26.702 | 6 | −153101.44653 | 4.6052 6.3643 |  |  |
| Our DFT code | r2scan+rvv10 | 500 | Rb4K4Ag2Hg2As12S36 | 26.702 | 3 | −153101.45149 | 4.5777 6.3648 | −0.002 | 0.0122 |
| Our DFT code | r2scan+rvv10 | 500 | Rb8K8Ag4Hg4As24S72 | 26.702 | 6 | −306202.90802 | 4.6066 6.3538 | −0.011 | 0.0208 |
| Our DFT code | r2scan+rvv10 | 500 | Rb8K8Ag4Hg4As24S72 | 26.702 | 6 | −306202.90659 | 4.6105 6.3526 | −0.012 | 0.0141 |
| Our DFT code | r2scan+rvv10 | 500 | K8Rb8Ag4Hg4As24S72 | 26.702 | 6 | −306202.87632 | 4.6120 6.3568 | −0.010 | 0.0129 |
| Our DFT code | r2scan+rvv10 | 500 | Rb8K8Ag4Hg4As24S72 | 26.702 | 2 | −306202.90309 | 4.5794 6.3646 | −0.003 | 0.0125 |
| Our DFT code | r2scan+rvv10 | 500 | Rb8K8Ag4Hg4As24S72 | 26.702 | 6 | −306202.89313 | 4.5994 6.3642 | −0.002 | 0.0163 |
| Our DFT code | r2scan+rvv10 | 500 | Rb8Ag4K8Hg4As24S72 | 26.702 | 2 | −306201.68668 | 4.6018 6.2775 | 0.106 | 0.0098 |
| Our DFT code | r2scan+rvv10 (spin) | 500 | Rb8Ag4K8Hg4As24S72 | 26.702 | 2 | −306201.68668 | 4.6018 6.2775 | 0.106 | 0.0098 |
| Our DFT code | r2scan+rvv10 | 500 | Rb8Ag4K8Hg4As24S72 | 26.702 | 2 | −306201.58169 | 4.6019 6.3594 | 0.095 | 0.0117 |
| Our DFT code | r2scan+rvv10 (spin) | 500 | Rb8Ag4K8Hg4As24S72 | 26.702 | 2 | −306201.58169 | 4.6019 6.3594 | 0.095 | 0.0117 |
| Our DFT code | r2scan+rvv10 | 500 | Rb8Ag4K8Hg4As24S72 | 26.702 | 6 | −306201.67064 | 4.6115 6.2769 | 0.108 | 0.0234 |
| Our DFT code | r2scan+rvv10 | 500 | Rb8Ag4K8Hg4As24S72 | 26.702 | 6 | −306201.57420 | 4.6078 6.3590 | 0.096 | 0.0170 |
| Our DFT code | r2scan+rvv10 | 500 | Rb8K8Ag4Hg4As24S72 | 26.702 | 2 | −306202.90325 | 4.5796 6.3650 | −0.003 | 0.0121 |
